# Charges and bonding: Sr2HSN, polymorph S2

Calculated with VASP (r²SCAN+rVV10, r²SCAN and HSE06).

The nominal charges in Sr2HSN are Sr +2, H +1, S -2 and N -3.

Charges and bonding of Sr2HSN in polymorph S2
Structure: S2 (Pmn21), 30 atoms
Method: Bader basins of the density in r²SCAN with rVV10, by critic2

Bader charges (e) and basin volumes (Å³), as each element's mean (± is the change with lighter settings and to HSE06, and at least 0.01)
Sr: +1.49 ± 0.01, nominal charge +2, volume 18.8
H: +0.23 ± 0.02, nominal charge +1, volume 4.4
S: -1.50 ± 0.01, nominal charge -2, volume 33.9
N: -1.71 ± 0.02, nominal charge -3, volume 20.4
Nominal charges are assumed with the formula, for every polymorph alike, and need not be this structure's oxidation states

Hirshfeld charges (e), as each element's mean
Sr +0.36, H +0.03, S -0.28, N -0.46

Least density on the line between neighbours (e/Å³), as a mean, with their mean distance and the ELF there
H–N: 2.12 at 1.04 Å, ELF 0.96
Sr–N: 0.21 at 2.68 Å, ELF 0.10
Sr–S: 0.16 at 3.00 Å, ELF 0.09
Sr–H: 0.12 at 2.67 Å, ELF 0.06
Sr–Sr: 0.04 at 4.01 Å, ELF 0.04

Range of the smooth density's electrostatic energy at the nuclei, among each element's sites (eV; not core levels: no exchange, correlation or one-centre terms)
Sr 0.14, H 0.00, S 0.00, N 0.00

Wall time and hardware
Rough PBE steps, only to start the orbitals (for the charges), in VASP at 600 eV, 30 atoms of S2 (Pmn21), 12 k-points, 124 bands: 127 s on 16 CPU cores (AMD EPYC)
r²SCAN+rVV10, self-consistent (for the charges), in VASP at 600 eV, 30 atoms of S2 (Pmn21), 12 k-points, 124 bands: 255 s on 16 CPU cores (AMD EPYC)
r²SCAN+rVV10, ELF of converged orbitals (for the charges), in VASP at 600 eV, 30 atoms of S2 (Pmn21), 12 k-points, 124 bands: 9 s on 16 CPU cores (AMD EPYC)
Rough PBE steps, only to start the orbitals (for the charges' error bars), in VASP at 500 eV, 30 atoms of S2 (Pmn21), 4 k-points, 135 bands: 29 s on 60 CPU cores (AMD EPYC)
r²SCAN, self-consistent (for the charges' error bars), in VASP at 500 eV, 30 atoms of S2 (Pmn21), 4 k-points, 135 bands: 31 s on 60 CPU cores (AMD EPYC)
HSE06, self-consistent from converged r²SCAN orbitals (for the charges' error bars), in VASP at 500 eV, 30 atoms of S2 (Pmn21), 4 k-points, 120 bands: 286 s on 60 CPU cores (AMD EPYC)
Bader basins in critic2, 30 atoms of S2 (Pmn21), grid 60×90×360: 5.3 s with 16 CPU threads (AMD EPYC)
Hirshfeld charges in critic2, 30 atoms of S2 (Pmn21), grid 60×90×360: 15.3 s with 16 CPU threads (AMD EPYC)
